# Excerpts of the magnetic runs: MnSnOF6 (part 4 of 4)

These runs are our DFT code's, and start from VASP's structure. Unless another functional is named they are based on r²SCAN, with a Hubbard U where the polymorph has one.

The nominal charges in MnSnOF6 are Mn +4, Sn +4, O -2 and F -1.

Our DFT code, the lowest of the runs with spin–orbit coupling, polymorph S8. Fully relativistic potentials give this energy a zero of its own.
Magnetization: |M| = 0.0000 μB,  M = (-0.0000, -0.0000, +0.0000) μB
E sigma→0 (E₀):  -122879.867472 eV
--- Hubbard shell moments (per corrected site; Tr N in electrons; μ in μ_B) ---
  shell 0 (Mn): Tr N=5.1310  μ_S=(-0.0019, +0.0010, +4.8113)  μ_L=(-0.0000, -0.0000, +0.0001)  μ=(-0.0019, +0.0010, +4.8114)
  shell 1 (Mn): Tr N=5.1310  μ_S=(+0.0019, -0.0010, -4.8113)  μ_L=(-0.0000, +0.0000, -0.0001)  μ=(+0.0019, -0.0010, -4.8114)
  shell 2 (Mn): Tr N=5.1310  μ_S=(-0.0019, +0.0010, +4.8113)  μ_L=(-0.0000, +0.0000, +0.0001)  μ=(-0.0019, +0.0010, +4.8114)
  shell 3 (Mn): Tr N=5.1310  μ_S=(+0.0019, -0.0010, -4.8113)  μ_L=(-0.0000, -0.0000, -0.0001)  μ=(+0.0019, -0.0010, -4.8114)
  shell 4 (Mn): Tr N=5.1310  μ_S=(+0.0019, -0.0010, -4.8113)  μ_L=(+0.0000, +0.0000, -0.0001)  μ=(+0.0019, -0.0010, -4.8114)
  (the other shells' lines are left out)



Our DFT code, high-frequency dielectric tensor by linear response in HSE06, polymorph S8, and the hybrid's share of exact exchange
  2.089    0.000    0.000
  0.000    2.089   -0.000
  0.000   -0.000    2.057
3 / trace = 3 / 6.234 = 0.481

On the structure relaxed in r2SCAN+EpsX+D4, polymorph S8 (72 atoms, P222, 14.507 Å³ an atom). The gaps are between the points of a coarse k-mesh, and so are upper limits
method and order                E (eV)         gap (eV)  net moment (μB)  moments (μB)
r2SCAN+EpsX+D4, lowest order    -122926.9708   8.723     0.0              O +0.56,-0.56,-0.56,+0.56,-0.56,+0.56,+0.56,-0.56 Mn +4.34,-4.34,+4.34,-4.34,-4.34,+4.34,-4.34,+4.34
r2SCAN+EpsX+D4, parallel spins  -122926.91995  8.542     48.0             O +0.56,+0.56,+0.56,+0.56,+0.56,+0.56,+0.56,+0.56 Mn +4.34,+4.34,+4.34,+4.34,+4.34,+4.34,+4.34,+4.34
HSE06+D4, lowest order          -122761.07475  4.505     0.0              O +0.53,-0.53,-0.53,+0.53,-0.53,+0.53,+0.53,-0.53 Mn +4.27,-4.27,+4.27,-4.27,-4.27,+4.27,-4.27,+4.27

The lowest order's own cell after that relaxation, and its moments over 0.3 μB, polymorph S8
a =  -8.0305  -0.0001   0.0000  (Å; length 8.031)
b =   0.0000   0.0000  -8.0791  (Å; length 8.079)
c =  -0.0001 -16.0994   0.0001  (Å; length 16.099)
element  fractional position   moment (μB)
O        0.9998 0.5003 0.4637  +0.56
O        0.9998 0.5003 0.0359  -0.56
O        0.4274 0.0003 0.9998  -0.56
O        0.5722 0.0003 0.4998  +0.56
Mn       0.7513 0.7502 0.1230  +4.34
Mn       0.7513 0.2504 0.3767  -4.34
Mn       0.2483 0.2504 0.1230  +4.34
Mn       0.2483 0.7502 0.3767  -4.34
O        0.9998 0.5003 0.9637  -0.56
O        0.9998 0.5003 0.5359  +0.56
O        0.4274 0.0003 0.4998  +0.56
O        0.5722 0.0003 0.9998  -0.56
Mn       0.7513 0.7502 0.6230  -4.34
Mn       0.7513 0.2504 0.8767  +4.34
Mn       0.2483 0.2504 0.6230  -4.34
Mn       0.2483 0.7502 0.8767  +4.34

Starting structure, polymorph S9, as r²SCAN+rVV10 relaxed it
atoms  volume (Å³ an atom)
36     14.840

Our DFT code, linear response in r²SCAN+U, polymorph S9, in a first state, with U in = Mn 4.0 eV, cell repeated 1×1×1
Crystal: 36 atoms, lattice volume = 534.255 Å³
Mn (atom 28 and its equivalents): n₀ = 5.1325, χ₀ = -0.0286 eV⁻¹, χ = -0.0266 eV⁻¹, U = 2.597 eV

Mean energy of the shell's filled levels (eV), polymorph S9, and the U at which r²SCAN+U meets HSE06: U in + (HSE06 − at U in) / (at U in + 1 − at U in)
element  measured from                      HSE06  at U in  at U in + 1  U (eV)
Mn       the mean of the filled F p levels  2.905  1.276    0.749        0.91

Our DFT code, linear response in r²SCAN+U, polymorph S9, in the lowest state of an earlier search, with U in = Mn 0.91 eV, cell repeated 1×1×1
Crystal: 36 atoms, lattice volume = 534.255 Å³
Mn (atom 28 and its equivalents): n₀ = 5.1589, χ₀ = -0.0422 eV⁻¹, χ = -0.0369 eV⁻¹, U = 3.444 eV
Mn (atom 29 and its equivalents): n₀ = 5.1589, χ₀ = -0.0422 eV⁻¹, χ = -0.0369 eV⁻¹, U = 3.444 eV

Our DFT code, linear response in r²SCAN+U, polymorph S9, in the lowest state of an earlier search, with U in = Mn 3.44 eV, cell repeated 1×1×1
Crystal: 36 atoms, lattice volume = 534.255 Å³
Mn (atom 28 and its equivalents): n₀ = 5.1370, χ₀ = -0.0305 eV⁻¹, χ = -0.0282 eV⁻¹, U = 2.736 eV
Mn (atom 29 and its equivalents): n₀ = 5.1370, χ₀ = -0.0305 eV⁻¹, χ = -0.0282 eV⁻¹, U = 2.736 eV

Our DFT code, linear response in r²SCAN+U, polymorph S9, in the lowest state of the search below, with U in = Mn 2.74 eV, cell repeated 1×1×1
Crystal: 36 atoms, lattice volume = 534.255 Å³
Mn (atom 28 and its equivalents): n₀ = 5.1428, χ₀ = -0.0332 eV⁻¹, χ = -0.0303 eV⁻¹, U = 2.917 eV
Mn (atom 29 and its equivalents): n₀ = 5.1428, χ₀ = -0.0332 eV⁻¹, χ = -0.0303 eV⁻¹, U = 2.917 eV

U by element, polymorph S9. The U used comes from the state before the last search, as the mean over that element's sites, and the last column is how far it moves when recalculated in that search's lowest state
element  U used (eV)  from             change (eV)
Mn       2.74         linear response  0.18

Occupation-matrix control in r²SCAN+U, polymorph S9, Mn with 3 electrons: 12 of 12 starts converged, and the lowest 10 end within 1 meV an ion of each other
above lowest (eV an ion)  gap (eV)  moments (μB)
0.0000                    2.92      O |m| 0.56 to 0.56 Mn |m| 4.27 to 4.27

Our DFT code, U-ramping in r²SCAN+U, polymorph S9 (some columns)
ramp step   1: up U = 0.0000 eV  F+E_penalty+E_count = -61487.85692329 eV  (n_scf = 21, accepted)
ramp step   2: up U = 0.2500 eV  F+E_penalty+E_count = -61487.73510117 eV  (n_scf = 10, accepted)
ramp step   3: up U = 0.5000 eV  F+E_penalty+E_count = -61487.61569983 eV  (n_scf = 10, accepted)
ramp step   4: up U = 1.0000 eV  F+E_penalty+E_count = -61487.38382096 eV  (n_scf = 10, accepted)
ramp step   5: up U = 1.5000 eV  F+E_penalty+E_count = -61487.16065913 eV  (n_scf = 11, accepted)
ramp step   6: up U = 2.2500 eV  F+E_penalty+E_count = -61486.84105850 eV  (n_scf = 11, accepted)
ramp step   7: up U = 2.7400 eV  F+E_penalty+E_count = -61486.64138224 eV  (n_scf = 11, accepted)

The routes to the ground state at that U, polymorph S9. Each is named for its start, which the run is free to leave. The fillings tried have the nominal charge's count of electrons, or one within an electron of it. Where none of them beat the state that the search began with, an element's lowest filling is that state's
route                          E (eV)        gap (eV)  moments (μB)
lowest of all                  -61486.67574  2.931     O +0.56,+0.56,+0.56,+0.56 Mn -4.27,+4.27,-4.27,+4.27
each element's lowest filling  -61486.64138  2.917     O +0.56,+0.56,+0.56,+0.56 Mn +4.27,+4.27,+4.27,+4.27
Our code's search              -61486.67574  2.931     O +0.56,+0.56,+0.56,+0.56 Mn -4.27,+4.27,-4.27,+4.27
U-ramping                      -61486.64138  2.919     O +0.56,+0.56,+0.56,+0.56 Mn +4.27,+4.27,+4.27,+4.27

The state that goes on, after relaxation of the cell and atoms in r²SCAN+U+D4, polymorph S9
state      atoms  volume (Å³ an atom)  space group  E (eV)        gap (eV)  moments (μB)
filling 1  36     15.05                P4_2/nnm     -61488.47891  3.119     O +0.56,+0.56,+0.56,+0.56 Mn +4.30,+4.30,+4.30,+4.30

The primitive cell to which the supercells and wavevectors below refer, and its spins, polymorph S9
a =  -0.0007  -0.0004   8.1473  (Å; length 8.147)
b =   8.1536  -0.0003  -0.0007  (Å; length 8.154)
c =  -0.0003   8.1557  -0.0004  (Å; length 8.156)
element  fractional position   moment (μB)
O        0.5733 0.5001 0.5003  +0.56
O        0.0733 0.0003 0.0004  +0.56
Mn       0.2497 0.2502 0.2503  +4.30
Mn       0.7497 0.7502 0.2504  +4.30
Mn       0.2497 0.7502 0.7503  +4.30
Mn       0.7497 0.2501 0.7504  +4.30

Collinear spin orders in r²SCAN+U, polymorph S9, with each oxygen molecule as one spin at its centre: the lowest 10 of 10, each against parallel spins in its own supercell (rows of the matrix on the primitive cell)
supercell    spins         above parallel (meV a primitive cell)  gap (eV)
101/011/002  uudddddduuuu  -37.038                                3.18
101/011/002  uuuddddduuuu  -33.725                                3.16
101/011/002  uuuddddduuud  -33.013                                3.17
100/010/001  uuuddd        -30.302                                3.16
100/010/001  uuuudd        -29.564                                3.14
101/011/002  uuuuuddduddd  -21.981                                3.16
100/010/001  uudddd        -21.687                                3.17
101/011/002  uuuuuudduddd  -17.183                                3.15
100/010/002  uudddduddddd  -16.291                                3.15
101/011/002  uuuuuudddddd  -14.930                                3.16

The order that is called the lowest from here on, polymorph S9
uudddddduuuu in 101/011/002

Heisenberg fit, E = −Σ J s·s′ over pairs of unit spins within 7.0 Å, polymorph S9: 10 orders, rms energy 26.699 meV, rms miss of an order that is left out 0.583 meV
pair   distance (Å)  pairs a cell  J (meV)  error (meV)
Mn–Mn  5.76–5.77     24            -0.602   0.009
Mn–O   3.53–3.53     8             -1.369   0.017
Mn–O   6.76–6.76     24            0.004    0.006

Our DFT code, HSE06, polymorph S9, the lowest order, run in supercell 101/011/002
Crystal: 72 atoms, lattice volume = 1083.566 Å³
Magnetization: 0.0000 μB (308.0000 up, 308.0000 down)
Absolute magnetization: 47.8530 μB (∫|ρ↑−ρ↓|, with the PAW one-centre terms)
E sigma→0 (E₀):  -122754.249487 eV

Our DFT code, HSE06, polymorph S9, a rival (uuuddddduuuu in 101/011/002), run in supercell 101/011/002
Crystal: 72 atoms, lattice volume = 1083.566 Å³
Magnetization: 10.0000 μB (313.0000 up, 303.0000 down)
Absolute magnetization: 47.9010 μB (∫|ρ↑−ρ↓|, with the PAW one-centre terms)
E sigma→0 (E₀):  -122754.240711 eV

That rival above the lowest order, polymorph S9. It is the closest among the orders that fit one supercell with the lowest, kept their moments before the hybrid and differ from it in the fitted pairs' alignments. The hybrid's difference is rounded to a hundredth of a meV
functional  meV a primitive cell
r²SCAN+U    3.314
HSE06       4.390

Classical Monte Carlo on the fitted couplings, without anisotropy, polymorph S9. The order parameter m is the root of the spins' share in their strongest wavevector, and the other columns are the largest cell's. χ is from the net moment's mean square with nothing subtracted, so in a cell with a net moment it grows with the cell
T (K)  m, 384 spins  m, 1296 spins  m, 3072 spins  C (k_B a spin)  χ (μB/T a spin)  net moment / saturation  wavevector
2.4    0.865         0.857          0.854          1.16            0.061            0.004                    0.5 0.5 0.5
3.18   0.821         0.811          0.809          0.95            0.0624           0.005                    0.5 0.5 0.5
4.22   0.761         0.747          0.740          1.15            0.0679           0.006                    0.5 0.5 0.5
5.22   0.693         0.677          0.668          1.34            0.0673           0.006                    0.5 0.5 0.5
6.92   0.533         0.497          0.472          1.79            0.0656           0.007                    0.5 0.5 0.5
9.19   0.256         0.160          0.114          0.68            0.0642           0.008                    0.5 0.5 0.375
11.4   0.233         0.139          0.095          0.46            0.0641           0.009                    0.5 0.375 0.375
15.1   0.225         0.131          0.088          0.34            0.0627           0.010                    0.5 0.375 0.5

Peaks in that Monte Carlo, polymorph S9
spins  peak of m's variance (K)  maximum of smoothed C (K)  its height (k_B a spin)
384    7.79                      7.43                       1.68
1296   7.75                      6.92                       1.97
3072   7.62                      6.92                       1.63
peak of m's variance for 8 sets of couplings drawn from the fit's errors, each cooled through half as many temperatures, 384 spins (K): 7.73, 7.52, 7.61, 7.46, 7.77, 7.56, 7.84, 7.65
their standard deviation (K): 0.13
m at the lowest temperature (0.772 K), from the smallest cell to the largest: 0.953, 0.951, 0.950
the largest cell's strongest wavevector at the 35 temperatures below the peak: 0.5 0.5 0.5 at 35
its highest m there: 0.950

The lowest order after its own relaxation in r²SCAN+U+D4, polymorph S9. A supercell has its own k-mesh, so this energy doesn't compare with the primitive cell's
state         atoms  volume (Å³ an atom)  space group  E (eV)         gap (eV)  moments (μB)
lowest order  72     15.05                P4_2/nnm     -122977.03044  3.179     O +0.56,+0.56,+0.56,+0.56,-0.56,-0.56,-0.56,-0.56 Mn -4.30,-4.30,-4.30,-4.30,+4.30,+4.30,+4.30,+4.30


Our DFT code, the lowest of the runs with spin–orbit coupling, polymorph S9. Fully relativistic potentials give this energy a zero of its own.
Magnetization: |M| = 0.0000 μB,  M = (+0.0000, -0.0000, -0.0000) μB
E sigma→0 (E₀):  -122880.369896 eV
--- Hubbard shell moments (per corrected site; Tr N in electrons; μ in μ_B) ---
  shell 0 (Mn): Tr N=5.1371  μ_S=(-4.7990, -0.0000, +0.0000)  μ_L=(-0.0001, -0.0000, -0.0000)  μ=(-4.7991, -0.0000, -0.0000)
  shell 1 (Mn): Tr N=5.1371  μ_S=(-4.7990, +0.0000, +0.0000)  μ_L=(-0.0001, +0.0000, -0.0000)  μ=(-4.7991, +0.0000, -0.0000)
  shell 2 (Mn): Tr N=5.1371  μ_S=(-4.7990, -0.0000, -0.0000)  μ_L=(-0.0001, -0.0000, +0.0000)  μ=(-4.7991, -0.0000, +0.0000)
  shell 3 (Mn): Tr N=5.1371  μ_S=(-4.7990, +0.0000, -0.0000)  μ_L=(-0.0001, +0.0000, +0.0000)  μ=(-4.7991, +0.0000, +0.0000)
  shell 4 (Mn): Tr N=5.1371  μ_S=(+4.7990, +0.0000, -0.0000)  μ_L=(+0.0001, +0.0000, +0.0000)  μ=(+4.7991, +0.0000, +0.0000)
  (the other shells' lines are left out)



Our DFT code, high-frequency dielectric tensor by linear response in HSE06, polymorph S9, and the hybrid's share of exact exchange
  2.053   -0.000   -0.000
 -0.000    2.053   -0.000
 -0.000   -0.000    2.123
3 / trace = 3 / 6.229 = 0.482

On the structure relaxed in r2SCAN+EpsX+D4, polymorph S9 (72 atoms, P4_2/nnm, 14.569 Å³ an atom). The gaps are between the points of a coarse k-mesh, and so are upper limits
method and order                E (eV)         gap (eV)  net moment (μB)  moments (μB)
r2SCAN+EpsX+D4, lowest order    -122926.85175  8.972     0.0              O +0.56,+0.56,+0.56,+0.56,-0.56,-0.56,-0.56,-0.56 Mn -4.35,-4.35,-4.35,-4.35,+4.35,+4.35,+4.35,+4.35
r2SCAN+EpsX+D4, parallel spins  -122926.8044   8.537     48.0             O +0.56,+0.56,+0.56,+0.56,+0.56,+0.56,+0.56,+0.56 Mn +4.36,+4.36,+4.36,+4.36,+4.36,+4.36,+4.36,+4.36
HSE06+D4, lowest order          -122761.05527  4.673     0.0              O +0.53,+0.53,+0.53,+0.53,-0.53,-0.53,-0.53,-0.53 Mn -4.28,-4.28,-4.28,-4.28,+4.28,+4.28,+4.28,+4.28

The lowest order's own cell after that relaxation, and its moments over 0.3 μB, polymorph S9
a =   8.0640  -0.0000   8.0631  (Å; length 11.404)
b =  -8.0641  -0.0000   8.0632  (Å; length 11.404)
c =   0.0001  -8.0662  -8.0631  (Å; length 11.405)
element  fractional position   moment (μB)
O        0.2858 0.7856 0.4997  +0.56
O        0.0358 0.0356 0.9997  +0.56
O        0.9637 0.9635 0.9996  +0.56
O        0.2137 0.7136 0.4997  +0.56
Mn       0.1248 0.8746 0.7497  -4.35
Mn       0.6248 0.8746 0.7497  -4.35
Mn       0.1248 0.3746 0.2497  -4.35
Mn       0.1247 0.8746 0.2497  -4.35
O        0.7858 0.2856 0.4997  -0.56
O        0.5358 0.5356 0.9997  -0.56
O        0.4637 0.4635 0.9996  -0.56
O        0.7137 0.2135 0.4997  -0.56
Mn       0.6248 0.3746 0.7497  +4.35
Mn       0.1248 0.3746 0.7497  +4.35
Mn       0.6248 0.8746 0.2497  +4.35
Mn       0.6248 0.3746 0.2497  +4.35

Starting structure, polymorph S97, as r²SCAN+rVV10 relaxed it
atoms  volume (Å³ an atom)
18     16.132

Our DFT code, linear response in r²SCAN+U, polymorph S97, in a first state, with U in = Mn 4.0 eV, cell repeated 2×2×1
Crystal: 72 atoms, lattice volume = 1161.508 Å³
Mn (atom 14 and its equivalents): n₀ = 5.1419, χ₀ = -0.0284 eV⁻¹, χ = -0.0266 eV⁻¹, U = 2.375 eV
Mn (atom 15 and its equivalents): n₀ = 5.1415, χ₀ = -0.0284 eV⁻¹, χ = -0.0266 eV⁻¹, U = 2.367 eV

Mean energy of the shell's filled levels (eV), polymorph S97, and the U at which r²SCAN+U meets HSE06: U in + (HSE06 − at U in) / (at U in + 1 − at U in)
element  measured from                      HSE06  at U in  at U in + 1  U (eV)
Mn       the mean of the filled F p levels  2.896  1.215    0.681        0.85

Our DFT code, linear response in r²SCAN+U, polymorph S97, in the lowest state of an earlier search, with U in = Mn 0.85 eV, cell repeated 2×2×1
Crystal: 72 atoms, lattice volume = 1161.508 Å³
Mn (atom 14 and its equivalents): n₀ = 5.1731, χ₀ = -0.0413 eV⁻¹, χ = -0.0366 eV⁻¹, U = 3.123 eV
Mn (atom 15 and its equivalents): n₀ = 5.1728, χ₀ = -0.0412 eV⁻¹, χ = -0.0365 eV⁻¹, U = 3.112 eV

Our DFT code, linear response in r²SCAN+U, polymorph S97, in the lowest state of an earlier search, with U in = Mn 3.12 eV, cell repeated 2×2×1
Crystal: 72 atoms, lattice volume = 1161.508 Å³
Mn (atom 14 and its equivalents): n₀ = 5.1501, χ₀ = -0.0314 eV⁻¹, χ = -0.0290 eV⁻¹, U = 2.565 eV
Mn (atom 15 and its equivalents): n₀ = 5.1497, χ₀ = -0.0313 eV⁻¹, χ = -0.0290 eV⁻¹, U = 2.557 eV

Our DFT code, linear response in r²SCAN+U, polymorph S97, in the lowest state of the search below, with U in = Mn 2.56 eV, cell repeated 2×2×1
Crystal: 72 atoms, lattice volume = 1161.508 Å³
Mn (atom 14 and its equivalents): n₀ = 5.1555, χ₀ = -0.0334 eV⁻¹, χ = -0.0307 eV⁻¹, U = 2.693 eV
Mn (atom 15 and its equivalents): n₀ = 5.1551, χ₀ = -0.0334 eV⁻¹, χ = -0.0306 eV⁻¹, U = 2.684 eV

U by element, polymorph S97. The U used comes from the state before the last search, as the mean over that element's sites, and the last column is how far it moves when recalculated in that search's lowest state
element  U used (eV)  from             change (eV)
Mn       2.56         linear response  0.13

Occupation-matrix control in r²SCAN+U, polymorph S97, Mn with 3 electrons: 12 of 12 starts converged, and the lowest 10 end within 1 meV an ion of each other
above lowest (eV an ion)  gap (eV)  moments (μB)
0.0000                    3.09      O +0.57,+0.57 Mn +4.24,+4.24

Our DFT code, U-ramping in r²SCAN+U, polymorph S97 (some columns)
ramp step   1: up U = 0.0000 eV  F+E_penalty+E_count = -30743.70885340 eV  (n_scf = 20, accepted)
ramp step   2: up U = 0.2500 eV  F+E_penalty+E_count = -30743.64876317 eV  (n_scf = 9, accepted)
ramp step   3: up U = 0.5000 eV  F+E_penalty+E_count = -30743.58980548 eV  (n_scf = 9, accepted)
ramp step   4: up U = 1.0000 eV  F+E_penalty+E_count = -30743.47514478 eV  (n_scf = 10, accepted)
ramp step   5: up U = 1.5000 eV  F+E_penalty+E_count = -30743.36460552 eV  (n_scf = 10, accepted)
ramp step   6: up U = 2.2500 eV  F+E_penalty+E_count = -30743.20601131 eV  (n_scf = 11, accepted)
ramp step   7: up U = 2.5600 eV  F+E_penalty+E_count = -30743.14284369 eV  (n_scf = 9, accepted)

The routes to the ground state at that U, polymorph S97. Each is named for its start, which the run is free to leave. The fillings tried have the nominal charge's count of electrons, or one within an electron of it. Where none of them beat the state that the search began with, an element's lowest filling is that state's
route                          E (eV)        gap (eV)  moments (μB)
lowest of all                  -30743.14857  3.184     O -0.57,-0.57 Mn +4.24,-4.24
each element's lowest filling  -30743.14284  3.086     O +0.57,+0.57 Mn +4.24,+4.24
Our code's search              -30743.14857  3.184     O -0.57,-0.57 Mn +4.24,-4.24
U-ramping                      -30743.14284  3.087     O +0.57,+0.57 Mn +4.24,+4.24

The state that goes on, after relaxation of the cell and atoms in r²SCAN+U+D4, polymorph S97
state      atoms  volume (Å³ an atom)  space group  E (eV)        gap (eV)  moments (μB)
filling 1  18     16.38                P1           -30743.98967  3.067     O +0.57,+0.57 Mn +4.27,+4.27

The primitive cell to which the supercells and wavevectors below refer, and its spins, polymorph S97
a =   6.4887   0.0147  -0.0053  (Å; length 6.489)
b =   3.2350   5.6765   0.0085  (Å; length 6.534)
c =   0.0099   0.0222   8.0153  (Å; length 8.015)
element  fractional position   moment (μB)
O        0.9252 0.1073 0.4940  +0.57
Mn       0.2599 0.3789 0.2475  +4.26
Mn       0.6200 0.7410 0.7448  +4.26

Collinear spin orders in r²SCAN+U, polymorph S97, with each oxygen molecule as one spin at its centre: the lowest 14 of 34, each against parallel spins in its own supercell (rows of the matrix on the primitive cell)
supercell    spins   above parallel (meV a primitive cell)  gap (eV)
100/010/001  uud     -5.787                                 3.21
100/020/001  ududud  -5.245                                 3.23
100/011/002  uuddud  -5.185                                 3.22
101/010/002  uuddud  -5.185                                 3.22
200/010/001  uudddu  -4.727                                 3.22
100/010/001  udu     -4.565                                 3.20
200/010/001  uududu  -4.544                                 3.20
100/020/001  uududu  -4.530                                 3.21
200/010/001  ududud  -4.379                                 3.22
110/020/001  uudddu  -4.085                                 3.22
100/011/002  ududud  -3.985                                 3.23
100/020/001  uudddu  -3.831                                 3.22
110/020/001  ududud  -3.803                                 3.22
110/020/001  uuuddd  -3.643                                 3.22

The order that is called the lowest from here on, polymorph S97
uud in 100/010/001

Heisenberg fit, E = −Σ J s·s′ over pairs of unit spins within 7.0 Å, polymorph S97: 34 orders, rms energy 3.548 meV, rms miss of an order that is left out 0.310 meV
pair   distance (Å)  pairs a cell  J (meV)  error (meV)
Mn–Mn  5.38–5.39     2             -0.226   0.032
Mn–Mn  5.41–5.41     1             -0.267   0.041
Mn–Mn  5.43–5.43     1             -0.295   0.041
Mn–Mn  5.70–5.72     2             -0.651   0.023
Mn–Mn  6.49–6.49     2             -0.066   0.030
Mn–Mn  6.53–6.53     4             -0.045   0.015
Mn–O   4.00–4.00     1             -0.213   0.043
Mn–O   4.10–4.11     2             0.005    0.026
Mn–O   4.16–4.16     1             -0.346   0.044
Mn–O   4.62–4.62     1             0.002    0.044
Mn–O   4.64–4.64     1             0.007    0.042
Mn–O   6.96–6.96     1             0.036    0.038
Mn–O   6.99–6.99     2             -0.018   0.027
O–O    6.49–6.49     1             -0.013   0.059
O–O    6.53–6.53     2             0.003    0.029

Our DFT code, HSE06, polymorph S97, the lowest order, run in supercell 100/020/001
Crystal: 36 atoms, lattice volume = 589.690 Å³
Magnetization: 4.0000 μB (156.0000 up, 152.0000 down)
Absolute magnetization: 24.0854 μB (∫|ρ↑−ρ↓|, with the PAW one-centre terms)
E sigma→0 (E₀):  -61377.027205 eV

Our DFT code, HSE06, polymorph S97, a rival (ududud in 100/020/001), run in supercell 100/020/001
Crystal: 36 atoms, lattice volume = 589.690 Å³
Magnetization: 0.0000 μB (154.0000 up, 154.0000 down)
Absolute magnetization: 24.0850 μB (∫|ρ↑−ρ↓|, with the PAW one-centre terms)
E sigma→0 (E₀):  -61377.026421 eV

That rival above the lowest order, polymorph S97. It is the closest among the orders that fit one supercell with the lowest, kept their moments before the hybrid and differ from it in the fitted pairs' alignments. The hybrid's difference is rounded to a hundredth of a meV
functional  meV a primitive cell
r²SCAN+U    0.542
HSE06       0.390

Classical Monte Carlo on the fitted couplings, without anisotropy, polymorph S97. The order parameter m is the root of the spins' share in their strongest wavevector, and the other columns are the largest cell's. χ is from the net moment's mean square with nothing subtracted, so in a cell with a net moment it grows with the cell
T (K)  m, 432 spins  m, 1152 spins  m, 3456 spins  C (k_B a spin)  χ (μB/T a spin)  net moment / saturation  wavevector
1.56   0.838         0.836          0.833          0.77            33.4             0.081                    0 0 0
2      0.794         0.787          0.783          0.91            19.9             0.070                    0 0 0
2.56   0.731         0.726          0.720          1.36            10.8             0.059                    0 0 0
3.4    0.634         0.627          0.617          1.30            4.35             0.043                    0 0 0
4.52   0.464         0.442          0.426          1.40            1.12             0.025                    0 0 0
5.58   0.266         0.186          0.126          0.76            0.169            0.010                    0 0 0
7.41   0.189         0.127          0.080          0.38            0.128            0.010                    0 0.083 0
9.84   0.176         0.114          0.070          0.19            0.133            0.012                    0 0.083 0
12.2   0.170         0.109          0.067          0.13            0.118            0.012                    0 0.083 0

Peaks in that Monte Carlo, polymorph S97
spins  peak of m's variance (K)  maximum of smoothed C (K)  its height (k_B a spin)
432    4.96                      5                          1.40
1152   4.92                      4.52                       1.50
3456   4.95                      4.85                       1.56
peak of m's variance for 8 sets of couplings drawn from the fit's errors, each cooled through half as many temperatures, 432 spins (K): 4.4, 4.8, 5.19, 5.09, 4.3, 4.67, 5.08, 4.98
their standard deviation (K): 0.33
m at the lowest temperature (0.248 K), from the smallest cell to the largest: 0.975, 0.974, 0.974
the largest cell's strongest wavevector at the 44 temperatures below the peak: 0 0 0 at 44
its highest m there: 0.974

The lowest order after its own relaxation in r²SCAN+U+D4, polymorph S97
state         atoms  volume (Å³ an atom)  space group  E (eV)        gap (eV)  moments (μB)
lowest order  18     16.38                P1           -30743.99538  3.215     O +0.57,+0.57 Mn +4.26,-4.26


Our DFT code, the lowest of the runs with spin–orbit coupling, polymorph S97. Fully relativistic potentials give this energy a zero of its own.
Magnetization: |M| = 1.9998 μB,  M = (+1.8519, +0.6437, -0.3938) μB
E sigma→0 (E₀):  -30719.900963 eV
--- Hubbard shell moments (per corrected site; Tr N in electrons; μ in μ_B) ---
  shell 0 (Mn): Tr N=5.1503  μ_S=(+4.4425, +1.5442, -0.9445)  μ_L=(+0.0003, +0.0002, -0.0001)  μ=(+4.4428, +1.5443, -0.9446)
  shell 1 (Mn): Tr N=5.1498  μ_S=(-4.4423, -1.5441, +0.9445)  μ_L=(-0.0003, -0.0001, +0.0001)  μ=(-4.4426, -1.5441, +0.9445)



Our DFT code, high-frequency dielectric tensor by linear response in HSE06, polymorph S97, and the hybrid's share of exact exchange
  1.913   -0.029   -0.001
 -0.029    1.981   -0.003
 -0.001   -0.003    1.959
3 / trace = 3 / 5.852 = 0.513

On the structure relaxed in r2SCAN+EpsX+D4, polymorph S97 (18 atoms, P1, 16.06 Å³ an atom). The gaps are between the points of a coarse k-mesh, and so are upper limits
method and order                E (eV)        gap (eV)  net moment (μB)  moments (μB)
r2SCAN+EpsX+D4, lowest order    -30730.57549  9.359     2.0              O +0.57,+0.56 Mn +4.33,-4.33
r2SCAN+EpsX+D4, parallel spins  -30730.5732   9.177     12.0             O +0.57,+0.56 Mn +4.33,+4.33
HSE06+D4, lowest order          -30690.04757  4.763     2.0              O +0.54,+0.53 Mn +4.25,-4.25

The lowest order's own cell after that relaxation, and its moments over 0.3 μB, polymorph S97
a =   6.4402   0.0019   0.0048  (Å; length 6.440)
b =   3.1997   5.6284   0.0054  (Å; length 6.474)
c =   0.0222   0.0107   7.9766  (Å; length 7.977)
element  fractional position   moment (μB)
O        0.9273 0.0934 0.4974  +0.57
O        0.0823 0.8982 0.5108  +0.56
Mn       0.2590 0.3806 0.2495  +4.33
Mn       0.6208 0.7408 0.7460  -4.33
